# Phonons of S7 in DFT: PoGeO3

Calculated with VASP (r²SCAN+rVV10) and phonopy.

## The displacements

| Run | Atom | Displacement (Å) | Energy above the undisplaced cell (meV) | Restoring force over displacement (eV/Å²) | Electronic steps |
| --- | --- | --- | --- | --- | --- |
| 1 | O 1 | −0.0141 0.0141 −0.0009 | 3.03 | 14.800 | 19 |
| 2 | O 1 | −0.0068 −0.0064 −0.0177 | 3.04 | 15.335 | 14 |
| 3 | O 1 | −0.0091 −0.0067 0.0165 | 3.05 | 15.732 | 20 |
| 4 | O 4 | −0.0141 0.0141 −0.0009 | 3.03 | 14.829 | 19 |
| 5 | O 4 | −0.0068 −0.0064 −0.0177 | 3.12 | 15.736 | 22 |
| 6 | O 4 | −0.0091 −0.0067 0.0165 | 3.14 | 15.289 | 18 |
| 7 | O 7 | −0.0141 0.0141 −0.0009 | 3.09 | 15.384 | 15 |
| 8 | O 7 | −0.0068 −0.0064 −0.0177 | 2.43 | 13.496 | 22 |
| 9 | O 7 | −0.0091 −0.0067 0.0165 | 2.65 | 12.871 | 16 |
| 10 | O 10 | −0.0141 0.0141 −0.0009 | 3.04 | 15.936 | 28 |
| 11 | O 10 | −0.0068 −0.0064 −0.0177 | 2.13 | 10.490 | 17 |
| 12 | O 10 | −0.0091 −0.0067 0.0165 | 2.09 | 11.060 | 19 |
| 13 | O 13 | −0.0141 0.0141 −0.0009 | 3.02 | 15.365 | 26 |
| 14 | O 13 | −0.0068 −0.0064 −0.0177 | 2.54 | 12.907 | 18 |
| 15 | O 13 | −0.0091 −0.0067 0.0165 | 2.54 | 13.431 | 22 |
| 16 | O 16 | −0.0141 0.0141 −0.0009 | 3.17 | 15.949 | 18 |
| 17 | O 16 | −0.0068 −0.0064 −0.0177 | 2.12 | 11.079 | 18 |
| 18 | O 16 | −0.0091 −0.0067 0.0165 | 2.31 | 10.535 | 14 |
| 19 | O 19 | −0.0141 0.0141 −0.0009 | 3.34 | 16.081 | 12 |
| 20 | O 19 | −0.0068 −0.0064 −0.0177 | 2.17 | 10.735 | 21 |
| 21 | O 19 | −0.0091 −0.0067 0.0165 | 1.91 | 10.587 | 22 |
| 22 | O 22 | −0.0141 0.0141 −0.0009 | 3.08 | 15.731 | 14 |
| 23 | O 22 | −0.0068 −0.0064 −0.0177 | 2.32 | 12.483 | 27 |
| 24 | O 22 | −0.0091 −0.0067 0.0165 | 2.53 | 13.540 | 18 |
| 25 | O 25 | −0.0141 0.0141 −0.0009 | 3.19 | 16.110 | 44 |
| 26 | O 25 | −0.0068 −0.0064 −0.0177 | 2.17 | 10.544 | 14 |
| 27 | O 25 | −0.0091 −0.0067 0.0165 | 2.34 | 10.702 | 21 |
| 28 | O 28 | −0.0141 0.0141 −0.0009 | 3.03 | 15.808 | 13 |
| 29 | O 28 | −0.0068 −0.0064 −0.0177 | 2.93 | 13.450 | 13 |
| 30 | O 28 | −0.0091 −0.0067 0.0165 | 2.42 | 12.484 | 25 |
| 31 | O 31 | −0.0141 0.0141 −0.0009 | 2.80 | 14.273 | 17 |
| 32 | O 31 | −0.0068 −0.0064 −0.0177 | 3.22 | 15.957 | 12 |
| 33 | O 31 | −0.0091 −0.0067 0.0165 | 2.93 | 15.443 | 14 |
| 34 | O 34 | −0.0141 0.0141 −0.0009 | 2.70 | 14.036 | 24 |
| 35 | O 34 | −0.0068 −0.0064 −0.0177 | 3.00 | 15.487 | 35 |
| 36 | O 34 | −0.0091 −0.0067 0.0165 | 3.14 | 15.936 | 20 |
| 37 | Ge 37 | −0.0141 0.0141 −0.0009 | 5.25 | 26.233 | 26 |
| 38 | Ge 37 | −0.0068 −0.0064 −0.0177 | 6.04 | 28.908 | 24 |
| 39 | Ge 37 | −0.0091 −0.0067 0.0165 | 5.59 | 28.837 | 15 |
| 40 | Ge 40 | −0.0141 0.0141 −0.0009 | 5.00 | 25.355 | 21 |
| 41 | Ge 40 | −0.0068 −0.0064 −0.0177 | 5.44 | 29.142 | 25 |
| 42 | Ge 40 | −0.0091 −0.0067 0.0165 | 5.52 | 27.380 | 22 |
| 43 | Ge 43 | −0.0141 0.0141 −0.0009 | 4.50 | 25.311 | 20 |
| 44 | Ge 43 | −0.0068 −0.0064 −0.0177 | 5.71 | 27.248 | 24 |
| 45 | Ge 43 | −0.0091 −0.0067 0.0165 | 5.72 | 28.824 | 19 |
| 46 | Ge 46 | −0.0141 0.0141 −0.0009 | 4.93 | 26.121 | 18 |
| 47 | Ge 46 | −0.0068 −0.0064 −0.0177 | 5.55 | 28.860 | 14 |
| 48 | Ge 46 | −0.0091 −0.0067 0.0165 | 6.05 | 28.910 | 23 |
| 49 | Po 49 | −0.0141 0.0141 −0.0009 | 2.32 | 11.017 | 13 |
| 50 | Po 49 | −0.0068 −0.0064 −0.0177 | 1.71 | 8.726 | 14 |
| 51 | Po 49 | −0.0091 −0.0067 0.0165 | 1.53 | 8.800 | 36 |
| 52 | Po 52 | −0.0141 0.0141 −0.0009 | 1.99 | 9.047 | 14 |
| 53 | Po 52 | −0.0068 −0.0064 −0.0177 | 1.18 | 7.306 | 20 |
| 54 | Po 52 | −0.0091 −0.0067 0.0165 | 1.59 | 7.496 | 21 |
| 55 | Po 55 | −0.0141 0.0141 −0.0009 | 1.65 | 9.042 | 16 |
| 56 | Po 55 | −0.0068 −0.0064 −0.0177 | 1.33 | 7.511 | 22 |
| 57 | Po 55 | −0.0091 −0.0067 0.0165 | 1.45 | 7.277 | 24 |
| 58 | Po 58 | −0.0141 0.0141 −0.0009 | 2.39 | 10.993 | 21 |
| 59 | Po 58 | −0.0068 −0.0064 −0.0177 | 1.95 | 8.810 | 26 |
| 60 | Po 58 | −0.0091 −0.0067 0.0165 | 1.46 | 8.794 | 21 |
| 61 | O 1 | 0.0141 −0.0141 0.0009 | 2.72 | 14.240 | 13 |
| 62 | O 1 | 0.0068 0.0064 0.0177 | 3.11 | 15.467 | 24 |
| 63 | O 1 | 0.0091 0.0067 −0.0165 | 3.20 | 15.982 | 19 |
| 64 | O 4 | 0.0141 −0.0141 0.0009 | 2.81 | 14.282 | 32 |
| 65 | O 4 | 0.0068 0.0064 0.0177 | 3.24 | 15.951 | 14 |
| 66 | O 4 | 0.0091 0.0067 −0.0165 | 3.02 | 15.478 | 15 |
| 67 | O 7 | 0.0141 −0.0141 0.0009 | 3.09 | 15.815 | 14 |
| 68 | O 7 | 0.0068 0.0064 0.0177 | 2.85 | 13.418 | 21 |
| 69 | O 7 | 0.0091 0.0067 −0.0165 | 2.42 | 12.510 | 13 |
| 70 | O 10 | 0.0141 −0.0141 0.0009 | 3.04 | 16.229 | 21 |
| 71 | O 10 | 0.0068 0.0064 0.0177 | 2.02 | 10.447 | 14 |
| 72 | O 10 | 0.0091 0.0067 −0.0165 | 2.25 | 10.704 | 5 |
| 73 | O 13 | 0.0141 −0.0141 0.0009 | 3.21 | 15.737 | 15 |
| 74 | O 13 | 0.0068 0.0064 0.0177 | 2.45 | 12.489 | 14 |
| 75 | O 13 | 0.0091 0.0067 −0.0165 | 2.80 | 13.460 | 21 |
| 76 | O 16 | 0.0141 −0.0141 0.0009 | 3.30 | 16.231 | 13 |
| 77 | O 16 | 0.0068 0.0064 0.0177 | 2.22 | 10.742 | 22 |
| 78 | O 16 | 0.0091 0.0067 −0.0165 | 1.90 | 10.489 | 19 |
| 79 | O 19 | 0.0141 −0.0141 0.0009 | 3.02 | 15.745 | 23 |
| 80 | O 19 | 0.0068 0.0064 0.0177 | 2.15 | 11.114 | 15 |
| 81 | O 19 | 0.0091 0.0067 −0.0165 | 2.16 | 10.663 | 14 |
| 82 | O 22 | 0.0141 −0.0141 0.0009 | 3.15 | 15.313 | 19 |
| 83 | O 22 | 0.0068 0.0064 0.0177 | 2.68 | 12.894 | 17 |
| 84 | O 22 | 0.0091 0.0067 −0.0165 | 2.68 | 13.467 | 14 |
| 85 | O 25 | 0.0141 −0.0141 0.0009 | 3.02 | 15.726 | 40 |
| 86 | O 25 | 0.0068 0.0064 0.0177 | 2.06 | 10.582 | 16 |
| 87 | O 25 | 0.0091 0.0067 −0.0165 | 2.03 | 11.071 | 14 |
| 88 | O 28 | 0.0141 −0.0141 0.0009 | 3.21 | 15.388 | 13 |
| 89 | O 28 | 0.0068 0.0064 0.0177 | 2.42 | 13.507 | 16 |
| 90 | O 28 | 0.0091 0.0067 −0.0165 | 2.47 | 12.876 | 16 |
| 91 | O 31 | 0.0141 −0.0141 0.0009 | 2.99 | 14.874 | 13 |
| 92 | O 31 | 0.0068 0.0064 0.0177 | 3.10 | 15.689 | 27 |
| 93 | O 31 | 0.0091 0.0067 −0.0165 | 3.08 | 15.331 | 26 |
| 94 | O 34 | 0.0141 −0.0141 0.0009 | 2.76 | 14.871 | 23 |
| 95 | O 34 | 0.0068 0.0064 0.0177 | 3.06 | 15.298 | 13 |
| 96 | O 34 | 0.0091 0.0067 −0.0165 | 3.16 | 15.718 | 14 |
| 97 | Ge 37 | 0.0141 −0.0141 0.0009 | 4.95 | 26.259 | 23 |
| 98 | Ge 37 | 0.0068 0.0064 0.0177 | 5.73 | 28.907 | 20 |
| 99 | Ge 37 | 0.0091 0.0067 −0.0165 | 6.02 | 28.505 | 15 |
| 100 | Ge 40 | 0.0141 −0.0141 0.0009 | 4.85 | 25.331 | 18 |
| 101 | Ge 40 | 0.0068 0.0064 0.0177 | 5.62 | 26.968 | 15 |
| 102 | Ge 40 | 0.0091 0.0067 −0.0165 | 5.87 | 28.511 | 24 |
| 103 | Ge 43 | 0.0141 −0.0141 0.0009 | 5.48 | 25.466 | 16 |
| 104 | Ge 43 | 0.0068 0.0064 0.0177 | 5.55 | 28.605 | 15 |
| 105 | Ge 43 | 0.0091 0.0067 −0.0165 | 5.62 | 27.081 | 23 |
| 106 | Ge 46 | 0.0141 −0.0141 0.0009 | 5.21 | 26.385 | 15 |
| 107 | Ge 46 | 0.0068 0.0064 0.0177 | 6.06 | 28.639 | 13 |
| 108 | Ge 46 | 0.0091 0.0067 −0.0165 | 5.54 | 28.847 | 18 |
| 109 | Po 49 | 0.0141 −0.0141 0.0009 | 2.06 | 11.051 | 14 |
| 110 | Po 49 | 0.0068 0.0064 0.0177 | 1.69 | 8.851 | 24 |
| 111 | Po 49 | 0.0091 0.0067 −0.0165 | 1.80 | 8.666 | 20 |
| 112 | Po 52 | 0.0141 −0.0141 0.0009 | 1.62 | 9.047 | 14 |
| 113 | Po 52 | 0.0068 0.0064 0.0177 | 1.76 | 7.547 | 21 |
| 114 | Po 52 | 0.0091 0.0067 −0.0165 | 1.27 | 7.303 | 14 |
| 115 | Po 55 | 0.0141 −0.0141 0.0009 | 1.80 | 9.026 | 14 |
| 116 | Po 55 | 0.0068 0.0064 0.0177 | 1.53 | 7.201 | 13 |
| 117 | Po 55 | 0.0091 0.0067 −0.0165 | 1.51 | 7.563 | 15 |
| 118 | Po 58 | 0.0141 −0.0141 0.0009 | 1.92 | 11.052 | 15 |
| 119 | Po 58 | 0.0068 0.0064 0.0177 | 1.56 | 8.672 | 19 |
| 120 | Po 58 | 0.0091 0.0067 −0.0165 | 1.63 | 8.838 | 14 |

## The run that the report quotes

```
DAV:  19    -0.115729951333E+04    0.20081E-04   -0.10534E-05  4752   0.450E-02    0.314E-01
DAV:  20    -0.115729951625E+04   -0.29205E-05   -0.67400E-06  4184   0.193E-02    0.318E-01
DAV:  21    -0.115729951865E+04   -0.23963E-05   -0.11186E-06  3328   0.126E-02    0.322E-01
DAV:  22    -0.115729954157E+04   -0.22922E-04   -0.33919E-06  3832   0.587E-02    0.339E-01
DAV:  23    -0.115729955902E+04   -0.17452E-04   -0.80410E-06  4912   0.545E-02    0.359E-01
DAV:  24    -0.115729954764E+04    0.11384E-04   -0.84318E-06  5064   0.297E-02    0.356E-01
DAV:  25    -0.115729954889E+04   -0.12525E-05   -0.21285E-06  3448   0.691E-03
   1 F= -.11572995E+04 E0= -.11572995E+04  d E =-.521529E-77
```

```
  FREE ENERGIE OF THE ION-ELECTRON SYSTEM (eV)
  ---------------------------------------------------
  free  energy   TOTEN  =     -1157.29954889 eV

  energy  without entropy=    -1157.29954889  energy(sigma->0) =    -1157.29954889
 POSITION                                       TOTAL-FORCE (eV/Angst)
 -----------------------------------------------------------------------------------
     -5.31536     -0.95019      0.35135         0.003035     -0.003251     -0.000628
     -7.08235      5.67281      0.28234         0.011210     -0.002992      0.003291
    -10.18232     -0.92434      0.01348        -0.026974     -0.040117     -0.039942
     -2.78008     -0.95221     -0.92942         0.004199      0.002902     -0.000400
    -12.51401     -0.90052     -1.60517         0.016184      0.005875      0.024874
     -7.64704     -0.92636     -1.26730        -0.011019     -0.000303      0.004328
     -6.78945      1.09343     -2.50673        -0.002293     -0.010719     -0.004862
     -6.50146     -2.28858      6.09553         0.001722     -0.010607     -0.003166
    -11.65642      1.11927     -2.84460         0.002874     -0.017418      0.006827
     -4.11070      1.17354     -3.77909        -0.002797     -0.005562      0.008222
     -3.82270     -2.20846      4.82317        -0.000473      0.002953      0.008233
     -8.97766      1.19939     -4.11696        -0.004554     -0.003012      0.005260
     -3.15981     -2.19385     -6.80262         0.004603     -0.017168     -0.004699
     -9.50577      1.07299      1.39275        -0.049915     -0.046312     -0.033618
     -4.63880      1.04715      1.73062        -0.001489      0.009869      0.001781
    -11.89753      1.15533      2.68643         0.043898     -0.080965     -0.116375
     -7.03056      1.12948      3.02430         0.007163      0.010964     -0.008312
     -5.55157     -2.11151     -5.50894         0.009927     -0.009809     -0.016548
     -2.70295     -1.07717     -3.70067        -0.006791     -0.006447      0.013436
     -9.04891      2.18967      4.49470         0.004118     -0.002675      0.010892
     -7.56992     -1.05133     -4.03854        -0.003377     -0.010770      0.008053
    -11.43734      2.27296      5.78971        -0.004544      0.006598      0.000719
     -9.95834     -0.96804     -2.74353        -0.013853      0.008739      0.008219
     -5.09138     -0.99388     -2.40566        -0.009224      0.003699     -0.001776
    -10.49077     -1.09581      2.76569        -0.034978      0.052474     -0.108894
     -5.62381     -1.12165      3.10357         0.011162      0.019065     -0.009329
    -10.77877      2.28620     -5.83657         0.015552      0.004079     -0.010154
     -7.80856     -1.01437      1.49278        -0.003962      0.007195      0.000567
     -2.94160     -1.04021      1.83066         0.003657      0.025586      0.008461
     -8.09656      2.36764     -7.10948        -0.055551     -0.009128     -0.028834
    -11.81703      1.03190     -0.08409        -0.009383      0.004412     -0.029300
     -6.95007      1.00606      0.25378         0.004825     -0.002462     -0.003854
     -2.08310      0.98022      0.59165         0.001445     -0.003309      0.001002
     -9.28162      1.03009     -1.36497        -0.025372     -0.008898      0.008391
     -4.41466      1.00424     -1.02710        -0.004656      0.001237      0.000457
     -7.51463     -5.59291     -1.29595         0.003919     -0.000179      0.009294
     -1.16409      0.01437     -0.81389        -0.006604     -0.009168      0.010567
    -10.89801      0.06606     -1.48964         0.022575     -0.005188     -0.097901
     -6.03105      0.04021     -1.15176         0.007369     -0.006266      0.016834
    -11.11231      0.03540      1.46320         0.186252      0.143803      0.529105
     -6.23859      0.01597      1.81877        -0.005168     -0.015446      0.009259
     -4.75959     -3.22502     -6.71448        -0.015546     -0.011510      0.002459
     -3.49244      0.03663     -2.49477        -0.005763      0.020090     -0.004954
     -9.83840      3.30347      5.70060        -0.016755      0.024891     -0.024302
     -8.35940      0.06247     -2.83265         0.000078      0.021537     -0.014733
    -13.43321      0.06577     -0.19971        -0.116693      0.012132     -0.063458
     -8.56625      0.03993      0.13817         0.042837      0.053998      0.019489
     -3.69929      0.01408      0.47604        -0.001747      0.001888     -0.019166
     -5.47120     -3.31677      3.40000         0.006250     -0.054815     -0.001806
     -7.23819      3.30624      3.33098        -0.004204     -0.011517      0.002637
     -5.75919      0.06524     -5.20226         0.011896      0.041817      0.010944
     -7.75778     -3.27892      1.20524         0.001412     -0.005387     -0.008214
     -9.52478      3.34408      1.13623         0.000658     -0.037309     -0.008522
     -8.04578      0.10309     -7.39702        -0.003784     -0.068903     -0.014109
     -6.84640      3.35855     -2.21744        -0.009191      0.000755     -0.006245
     -6.55840     -0.02346      6.38482        -0.005657     -0.007865     -0.005004
     -5.07940     -3.26445     -2.14843        -0.011483      0.013537     -0.004441
     -9.14705      3.38031     -4.41504         0.049867      0.030199     -0.003556
     -8.85905     -0.00170      4.18722        -0.020665     -0.006041     -0.037028
     -7.38006     -3.24269     -4.34602         0.015775      0.001225      0.000533
 -----------------------------------------------------------------------------------
    total drift:                               -0.005626     -0.013144      0.021154
```

## Frequencies at the wave vectors that the supercell holds, in THz

(0.333, 0.333, 0.333): 1.49 1.69 1.75 1.95 2.49 2.78 2.86 2.90 3.20 3.27 3.35 3.61 4.27 4.48 5.34 5.44 5.79 6.03 6.36 6.58 6.71 6.71 7.01 7.73 8.03 8.86 9.46 9.59 9.62 9.99 10.19 10.54 11.10 11.32 12.21 12.27 12.70 12.91 13.02 13.17 14.28 14.58 15.40 15.75 16.06 16.63 16.79 17.42 17.65 18.02 18.10 18.68 18.99 19.15 19.68 19.91 20.45 20.80 21.66 21.74

Further known sources of error: the phonons' missing dipole–dipole term.
